# More states and competing phases in DFT: YScAl16Hg2O28

DFT here is VASP in r²SCAN+rVV10.

HgO, as DFT relaxed it:
Pnma; a 6.643, b 5.510, c 3.526, α 90.0, β 90.0, γ 90.0
Hg 4c 0.615 0.750 0.749
O 4c 0.864 0.750 0.085
Hg has 2 O at 2.03–2.04 Å.

The relaxation of HgO on the coarser k-mesh, printed by the script:
step   energy/eV  volume/Å³  force/(eV/Å)  pressure/GPa  cycles
   1  -221.35669    133.957        0.0763        -1.792       9
   2  -221.37649    131.292        0.0732        -1.032      11
   3  -221.39059    128.233        0.0065         0.202      13
   4  -221.39096    128.588        0.0019         0.152      13
   5  -221.39083    129.062        0.0023        -0.042      12

VASP's OSZICAR for HgO, on the final 7×4×4 k-mesh:
       N       E                     dE             d eps       ncg     rms          rms(c)
DAV:   1    -0.221415066699E+03   -0.22142E+03   -0.15884E+00  6824   0.135E+01    0.219E+00
DAV:   2    -0.221392512929E+03    0.22554E-01   -0.14449E-01  8128   0.366E+00    0.125E+00
DAV:   3    -0.221391704598E+03    0.80833E-03   -0.10939E-02  7768   0.140E+00    0.513E-01
DAV:   4    -0.221391571846E+03    0.13275E-03   -0.11739E-03  7304   0.272E-01    0.102E-01
DAV:   5    -0.221391577751E+03   -0.59047E-05   -0.22545E-04  7704   0.161E-01    0.442E-02
DAV:   6    -0.221391578755E+03   -0.10036E-05   -0.20376E-05  5808   0.563E-02
   1 F= -.22139158E+03 E0= -.22139158E+03  d E =-.292883-116

ScAlO3, as DFT relaxed it:
Pnma; a 5.214, b 7.183, c 4.916, α 90.0, β 90.0, γ 90.0
Sc 4c 0.430 0.750 0.479
Al 4b 0.000 0.000 0.500
O 8d 0.195 0.939 0.191
O 4c 0.456 0.250 0.120
Sc has 6 O at 2.06–2.31 Å; Al has 6 O at 1.88–1.90 Å.

The relaxation of ScAlO3 on the coarser k-mesh, printed by the script:
step   energy/eV  volume/Å³  force/(eV/Å)  pressure/GPa  cycles
   1  -223.14176    186.121        0.0484        -2.199       8
   2   -223.1584    184.126        0.0046         0.124      10

VASP's OSZICAR for ScAlO3, on the final 5×5×3 k-mesh:
       N       E                     dE             d eps       ncg     rms          rms(c)
DAV:   1    -0.223362330223E+03   -0.22336E+03   -0.42044E+00  5168   0.167E+01    0.335E+00
DAV:   2    -0.223152385116E+03    0.20995E+00   -0.48596E-01  5936   0.881E+00    0.231E+00
DAV:   3    -0.223157464370E+03   -0.50793E-02   -0.11247E-01  6360   0.250E+00    0.174E+00
DAV:   4    -0.223168789059E+03   -0.11325E-01   -0.60340E-02  6184   0.239E+00    0.807E-01
DAV:   5    -0.223159673671E+03    0.91154E-02   -0.45902E-02  6168   0.202E+00    0.209E-01
DAV:   6    -0.223158761114E+03    0.91256E-03   -0.30552E-03  6128   0.733E-01    0.714E-02
DAV:   7    -0.223158813072E+03   -0.51959E-04   -0.26727E-04  6400   0.163E-01    0.191E-02
DAV:   8    -0.223158828705E+03   -0.15632E-04   -0.31647E-06  3168   0.294E-02    0.307E-03
DAV:   9    -0.223158826544E+03    0.21609E-05   -0.17039E-06  2304   0.239E-02
   1 F= -.22315883E+03 E0= -.22315883E+03  d E =-.436771E-37
